# Local structure and the atoms' vibrations: BaTi12Zn4, polymorph S688

BaTi12Zn4 is treated as an alloy, with no charges.

Local structure and the atoms' vibrations of polymorph S688: near contacts, from the learned potential's harmonic phonons
| Pair | Contacts in the primitive cell | Mean length (Å) | Static variance (Å²) | Thermal σ² at 20 K (Å²) | At 300 K | Range of lengths (Å) | Range of σ² at 300 K |
| --- | --- | --- | --- | --- | --- | --- | --- |
| Ti–Ti | 128 | 2.937 | 0.0218 | 0.0037 | 0.0100 | 2.646 to 3.407 | 0.0062 to 0.0198 |
| Ti–Zn | 34 | 2.799 | 0.0134 | 0.0035 | 0.0103 | 2.659 to 3.140 | 0.0068 to 0.0177 |
| Zn–Zn from 2.62 Å | 4 | 2.618 | 0.0000 | 0.0033 | 0.0098 | 2.616 to 2.620 | 0.0098 to 0.0099 |
| Zn–Zn from 2.88 Å | 9 | 2.987 | 0.0034 | 0.0051 | 0.0258 | 2.883 to 3.094 | 0.0194 to 0.0306 |
| Zn–Zn from 3.31 Å | 4 | 3.346 | 0.0010 | 0.0048 | 0.0227 | 3.315 to 3.378 | 0.0221 to 0.0233 |
| Ba–Zn from 3.09 Å | 4 | 3.089 | 0.0000 | 0.0027 | 0.0091 | 3.087 to 3.092 | 0.0090 to 0.0092 |
| Ba–Zn from 3.36 Å | 16 | 3.462 | 0.0135 | 0.0036 | 0.0162 | 3.356 to 3.742 | 0.0150 to 0.0200 |
| Ba–Zn from 3.94 Å | 4 | 3.946 | 0.0000 | 0.0048 | 0.0299 | 3.945 to 3.947 | 0.0297 to 0.0302 |
| Ba–Ba from 3.59 Å | 1 | 3.593 | 0.0000 | 0.0025 | 0.0123 | 3.593 to 3.593 | 0.0123 to 0.0123 |
| Ba–Ba from 4.05 Å | 1 | 4.049 | 0.0000 | 0.0029 | 0.0166 | 4.049 to 4.049 | 0.0166 to 0.0166 |
| Ba–Ba from 4.54 Å | 2 | 4.538 | 0.0000 | 0.0043 | 0.0326 | 4.538 to 4.538 | 0.0324 to 0.0328 |

The atoms' vibrations in S688, where β is the reduced partition function ratio for a nominal isotope one unit heavier than the element's mean mass
| Element | Kinetic energy at 300 K (meV) | Mean force constant (N/m) | 1000 ln β per mass unit at 300 K | At 600 K |
| --- | --- | --- | --- | --- |
| Ti | 41.61 | 110 | 2.24 | 0.57 |
| Zn | 40.17 | 73 | 0.81 | 0.20 |
| Ba | 39.41 | 69 | 0.18 | 0.04 |

Limits and warnings
The motion is harmonic, so the peaks are symmetric. These values have no error bar of their own. In a shaken cell the potential's harmonic forces are 1.06 times r²SCAN+rVV10's, and σ² goes as the inverse square root of that ratio when cold and as its inverse when hot.
No G(r) is given for neutrons, since the mean scattering length that divides it is near zero or isn't tabulated.

Wall time and hardware
The phonons, the pair distributions and the neutron spectra together, in the learned potential, for S688 (34 atoms in the cell): 63 s on one H100 and 20 CPU cores, both shared with up to five other calculations.
